# More states and competing phases in DFT: RbVPo3

DFT here is VASP in r²SCAN+rVV10.

S15, as DFT relaxed it:
P63/mmc; a 7.687, b 7.687, c 6.533, α 90.0, β 90.0, γ 120.0
Rb 2c 0.333 0.667 0.250
V 2a 0.000 0.000 0.500
Po 6h 0.344 0.172 0.250
Rb has 12 Po at 3.84–3.91 Å; V has 6 Po at 2.81 Å.

The relaxation of S15 on the coarser k-mesh, printed by the script:
step   energy/eV  volume/Å³  force/(eV/Å)  pressure/GPa  cycles
   1  -420.69928    342.153        0.5594         0.997      30
   2  -420.70776    335.339        0.6357         1.258      36
   3  -420.75855    330.699          0.64          1.19      18
   4  -420.81433    327.942        0.5243          0.72      22
   5  -420.83207    331.323        0.5377         0.022      19
   6  -420.87546    341.366        0.4427        -1.082      21
   7  -420.85754    343.152        0.4265        -0.914      24
   8  -420.87669    330.121        0.5946         0.795      23
   9  -420.85963    332.968        0.4914        -0.071      20
  10  -420.85847    332.854        0.6106         0.555      16
  11  -420.91279    332.909        0.4022         0.057      19
  12  -420.86513    331.047         0.782         0.726      18
  13  -420.92705    337.247        0.2994         -0.13      33
  14  -420.88935    337.247        0.2954        -0.117      25
  15  -420.86711     330.53        0.4218         0.464      22
  16  -420.81839    330.873        0.7458         0.437      19
  17  -420.84532    333.947        0.4351         0.296      20
  18   -420.8847    337.725        0.3132        -0.354      21
  19  -420.84928    335.355        0.5862          0.13      24
  20  -420.84353    332.401        0.4461         0.329      18
  21  -420.87249    335.962        0.3349        -0.144      21
  22  -420.87654    331.528        0.4525         0.226      23
  23   -420.9039    337.178        0.3493        -0.163      18
  24   -420.8794    332.486        0.4764         0.189      22
  25  -420.86935    332.003        0.5911         0.269      25
  26  -420.84465    334.829        0.5248          0.07      25
  27  -420.83288    331.164        0.5516         0.246      20
  28  -420.87391    334.491        0.3579          0.09      19
  29  -420.88711    334.191        0.5306         0.009      16
  30  -420.89187    332.763         0.302         0.149      22
  31  -420.89476    333.138        0.3543         0.139      27
  32  -420.87294    333.019        0.3831         0.164      20
  33  -420.86704     334.36        0.3661         0.125      18
  34   -420.8924     332.93        0.2874         0.124      21
  35  -420.91665    334.299        0.1535        -0.091      22
  36  -420.90986    333.082        0.1981          0.27      23
  37  -420.92267     334.99        0.2064        -0.026      19
  38  -420.91955    334.277        0.2151        -0.018      24
  39  -420.92665    333.676        0.1532         0.217      22
  40  -420.92212    335.038        0.1276        -0.003      22
  41  -420.92808    335.634        0.1023        -0.145      25
  42  -420.92892    335.135         0.094        -0.018      30
  43  -420.93103    334.518        0.0349         0.026       5
  44  -420.93113    334.202        0.0384        -0.001      29
  45  -420.93147    334.329        0.0074          0.01      24

VASP's OSZICAR for S15, on the final 5×5×5 k-mesh:
       N       E                     dE             d eps       ncg     rms          rms(c)
DAV:   1     0.354662556920E+04    0.35466E+04   -0.78443E+04 34515   0.449E+03
DAV:   2     0.728755306218E+03   -0.28179E+04   -0.27205E+04 32920   0.168E+03
DAV:   3    -0.241944389900E+03   -0.97070E+03   -0.94243E+03 39380   0.655E+02
DAV:   4    -0.447874479977E+03   -0.20593E+03   -0.19966E+03 46590   0.357E+02
DAV:   5    -0.474150556442E+03   -0.26276E+02   -0.25842E+02 45380   0.150E+02
DAV:   6    -0.477399637977E+03   -0.32491E+01   -0.32322E+01 45610   0.463E+01    0.863E+01
DAV:   7    -0.420973149480E+03    0.56426E+02   -0.66904E+01 38650   0.778E+01    0.404E+01
DAV:   8    -0.422678407105E+03   -0.17053E+01   -0.28701E+01 45810   0.474E+01    0.181E+01
DAV:   9    -0.420192868405E+03    0.24855E+01   -0.16962E+01 42720   0.175E+01    0.110E+01
DAV:  10    -0.420518903273E+03   -0.32603E+00   -0.14054E+00 42410   0.706E+00    0.934E+00
DAV:  11    -0.420761972096E+03   -0.24307E+00   -0.52471E-01 41965   0.449E+00    0.689E+00
DAV:  12    -0.420814807757E+03   -0.52836E-01   -0.88918E-01 40030   0.507E+00    0.501E+00
DAV:  13    -0.420890421385E+03   -0.75614E-01   -0.18943E-01 45300   0.285E+00    0.329E+00
DAV:  14    -0.420897549896E+03   -0.71285E-02   -0.50427E-02 43150   0.194E+00    0.195E+00
DAV:  15    -0.420893235497E+03    0.43144E-02   -0.51857E-02 45050   0.175E+00    0.218E+00
DAV:  16    -0.420898244220E+03   -0.50087E-02   -0.90963E-03 40490   0.631E-01    0.191E+00
DAV:  17    -0.420900423141E+03   -0.21789E-02   -0.44517E-03 43800   0.473E-01    0.855E-01
DAV:  18    -0.420900787837E+03   -0.36470E-03   -0.10380E-03 45260   0.200E-01    0.395E-01
DAV:  19    -0.420900891121E+03   -0.10328E-03   -0.15485E-04 40840   0.859E-02    0.342E-01
DAV:  20    -0.420900892879E+03   -0.17585E-05   -0.66895E-04 40130   0.178E-01    0.165E-01
DAV:  21    -0.420900934286E+03   -0.41407E-04   -0.88423E-05 36280   0.639E-02    0.139E-01
DAV:  22    -0.420900947320E+03   -0.13034E-04   -0.43911E-05 35010   0.558E-02    0.582E-02
DAV:  23    -0.420900945035E+03    0.22844E-05   -0.78900E-06 22160   0.293E-02
   1 F= -.42090095E+03 E0= -.42088413E+03  d E =-.336304E-01  mag=     2.4625

S28, as DFT relaxed it:
Cc; a 7.691, b 13.319, c 6.534, α 90.0, β 90.0, γ 90.0
Rb 4a 0.000 0.833 0.655
V 4a 0.500 0.000 0.905
Po 4a 0.242 0.914 0.155
Po 4a 0.758 0.914 0.155
Po 4a 0.500 0.172 0.155
Rb has 12 Po at 3.84–3.92 Å; V has 6 Po at 2.81 Å.

The relaxation of S28 on the coarser k-mesh, printed by the script:
step   energy/eV  volume/Å³  force/(eV/Å)  pressure/GPa  cycles
   1  -420.70123    341.721         0.547         1.009      30
   2   -420.7096    334.921        0.6514         1.339      22
   3  -420.73138    327.225        0.6145         1.432      23
   4  -420.79427    335.827        0.5781         0.219      22
   5  -420.80165    342.253        0.5011        -1.084      24
   6   -420.8329    340.964        0.4002         -0.66      23
   7  -420.85778    335.326        0.5907         0.314      28
   8  -420.85755    330.084        0.4932         0.909      23
   9  -420.89716    333.874        0.3576        -0.102      27
  10   -420.8724    334.753        0.4931        -0.262      20
  11  -420.81538    336.348        0.7102        -0.015      17
  12   -420.8513    333.874        0.3511        -0.084      26
  13  -420.83735     340.59        0.4249        -0.626      21
  14   -420.7566    331.514        0.7398         0.587      22
  15  -420.70646    336.695        0.7785         0.093      23
  16  -420.76172    335.269        0.6689         0.245      17
  17  -420.84926    338.123         0.636        -0.065      20
  18  -420.85284     335.27        0.5952        -0.015      22
  19  -420.67971    336.416        1.1402         0.232      16
  20  -420.76855    335.544         0.607         0.149      19
  21  -420.84147    339.733        0.7337        -0.384      20
  22  -420.80291    332.346        0.5746         0.234      19
  23  -420.85253     338.51        0.4776        -0.067      28
  24  -420.83259    334.367        0.5046         0.111      17
  25  -420.87008    336.212        0.3701        -0.147      20
  26  -420.81676    333.208        0.4427         0.051      26
  27  -420.80576    334.436        0.5312         0.235      23
  28  -420.84451    336.525         0.603         0.073       5
  29  -420.87633    335.982        0.3562        -0.088      17
  30  -420.86328    334.382         0.302         -0.02      23
  31  -420.87371    334.716        0.3323         0.095      22
  32  -420.89348    335.491         0.276         0.087      18
  33  -420.90843    335.437        0.2836        -0.203      18
  34  -420.92224    334.667        0.1655         0.013      21
  35  -420.92302    335.306        0.2008        -0.018      24
  36   -420.9209    333.103        0.2169         0.117      32
  37  -420.92715    335.127        0.0846        -0.131      17
  38  -420.93041    333.726        0.0419         0.055      26
  39  -420.93098    334.357        0.0274         0.041      28
  40  -420.93137    334.682        0.0152        -0.004      28

VASP's OSZICAR for S28, on the final 5×5×5 k-mesh:
       N       E                     dE             d eps       ncg     rms          rms(c)
DAV:   1     0.355049532291E+04    0.35505E+04   -0.78433E+04 34430   0.450E+03
DAV:   2     0.730539903353E+03   -0.28200E+04   -0.27219E+04 32950   0.167E+03
DAV:   3    -0.241310510711E+03   -0.97185E+03   -0.94360E+03 39540   0.656E+02
DAV:   4    -0.447548445641E+03   -0.20624E+03   -0.19983E+03 46550   0.358E+02
DAV:   5    -0.474143481961E+03   -0.26595E+02   -0.26155E+02 45540   0.151E+02
DAV:   6    -0.477418356518E+03   -0.32749E+01   -0.32587E+01 45350   0.466E+01    0.870E+01
DAV:   7    -0.420978572265E+03    0.56440E+02   -0.67108E+01 38620   0.778E+01    0.395E+01
DAV:   8    -0.422424243239E+03   -0.14457E+01   -0.27330E+01 45660   0.464E+01    0.183E+01
DAV:   9    -0.420422253625E+03    0.20020E+01   -0.19251E+01 43085   0.183E+01    0.116E+01
DAV:  10    -0.420496598123E+03   -0.74344E-01   -0.16367E+00 42720   0.821E+00    0.914E+00
DAV:  11    -0.420762563324E+03   -0.26597E+00   -0.62240E-01 42410   0.581E+00    0.723E+00
DAV:  12    -0.420943768353E+03   -0.18121E+00   -0.91038E-01 41580   0.762E+00    0.609E+00
DAV:  13    -0.420846253871E+03    0.97514E-01   -0.47443E-01 43390   0.519E+00    0.148E+00
DAV:  14    -0.420900353735E+03   -0.54100E-01   -0.11159E-01 43280   0.239E+00    0.237E+00
DAV:  15    -0.420898821884E+03    0.15319E-02   -0.33198E-02 44900   0.152E+00    0.181E+00
DAV:  16    -0.420901749376E+03   -0.29275E-02   -0.16419E-02 42950   0.101E+00    0.143E+00
DAV:  17    -0.420900483220E+03    0.12662E-02   -0.54142E-03 45580   0.553E-01    0.779E-01
DAV:  18    -0.420901073814E+03   -0.59059E-03   -0.83227E-04 40790   0.188E-01    0.467E-01
DAV:  19    -0.420901195438E+03   -0.12162E-03   -0.38257E-04 43280   0.121E-01    0.124E-01
DAV:  20    -0.420901221984E+03   -0.26546E-04   -0.94990E-05 37680   0.620E-02    0.909E-02
DAV:  21    -0.420901235442E+03   -0.13458E-04   -0.56619E-05 37090   0.496E-02    0.111E-01
DAV:  22    -0.420901241638E+03   -0.61955E-05   -0.18262E-05 27750   0.393E-02    0.468E-02
DAV:  23    -0.420901242275E+03   -0.63693E-06   -0.79667E-06 22470   0.289E-02
   1 F= -.42090124E+03 E0= -.42088444E+03  d E =-.336032E-01  mag=     2.4625

Further known sources of error: an incomplete relaxation.
